# An interface by DFT for F1-1: Zn3Ga8Co

Its self-consistent runs, the preliminary ones and those for corrections included. Energies and band edges depend on the cutoff and k-points, and different programs and functionals share no zero. A gap that is reported also takes in k-points off these meshes
| Program | Functional | Cutoff (eV) | Cell | Å³/atom | k-points | Energy (eV) | Band edges on its mesh (eV) | Pressure (GPa) | Largest force (eV/Å) |
| --- | --- | --- | --- | --- | --- | --- | --- | --- | --- |
| Our DFT code | r2scan | 500 | Co1Zn3Ga8 | 15.777 | 12 | −45430.90923 |  | 1.178 | 0.0771 |
| Our DFT code | r2scan | 500 | Co1Zn3Ga8 | 15.954 | 27 | −45431.00034 |  | −0.010 | 0.0003 |
| Our DFT code | r2scan | 500 | Co1Zn3Ga8 | 15.954 | 59 | −45430.98955 |  | −0.004 | 0.0202 |
| Our DFT code | r2scan | 500 | Mg1O1 | 9.327 | 29 | −2498.33476 | 7.7363 13.3802 | −0.655 | 0.0000 |
| Our DFT code | r2scan | 500 | Mg1O1 | 9.291 | 29 | −2498.33492 | 7.7849 13.4689 | −0.001 | 0.0000 |
| Our DFT code | r2scan | 500 | Mg1O1 | 9.291 | 73 | −2498.33494 | 7.7849 13.4689 | −0.001 | 0.0000 |
| Our DFT code | r2scan | 500 | O5Mg5 | 20.090 | 10 | −12490.46649 | 0.6783 4.9643 | −2.066 | 0.0069 |
| Our DFT code | r2scan | 500 | O5Mg5 | 20.090 | 10 | −12490.46708 | 0.6779 4.9726 | −2.065 | 0.0068 |
| Our DFT code | r2scan | 500 | Mg1O1 | 9.291 | 172 | −2498.33492 | 7.7849 13.4689 | −0.002 | 0.0000 |
| Our DFT code | r2scan | 500 | Ga24Co3Zn9 | 29.528 | 11 | −136288.63800 |  | −0.370 | 0.2955 |
| Our DFT code | r2scan | 500 | Ga24Co3Zn9 | 29.528 | 21 | −136288.58269 |  | −0.368 | 0.2756 |
| Our DFT code | r2scan | 500 | Co1Zn3Ga8 | 15.954 | 320 | −45430.98224 |  | 0.002 | 0.0229 |
| Our DFT code | r2scan | 500 | Ga24Co3Zn9 | 27.087 | 13 | −136287.86363 |  | 1.677 | 0.0077 |
| Our DFT code | r2scan | 500 | O20Mg20Ga24Co3Zn9 | 18.074 | 7 | −186251.31250 |  | 0.838 | 0.0429 |
| Our DFT code | r2scan | 500 | O20Mg20Ga24Co3Zn9 | 18.074 | 18 | −186251.25118 |  | 0.851 | 0.0430 |
| Our DFT code | r2scan | 500 | O20Mg20 | 34.340 | 15 | −49961.86892 | −1.8607 2.4340 | −1.208 | 0.0068 |
| Our DFT code | r2scan | 500 | Ga24Co3Zn9 | 38.155 | 18 | −136287.84526 |  | 1.201 | 0.0334 |
